# A search for the first reaction for F1-1: Sr3Y13Al4

Its self-consistent runs, the preliminary ones and those for corrections included. Energies and band edges depend on the cutoff and k-points, and different programs and functionals share no zero
| Program | Functional | Cutoff (eV) | Cell | Å³/atom | k-points | Energy (eV) | Pressure (GPa) | Largest force (eV/Å) |
| --- | --- | --- | --- | --- | --- | --- | --- | --- |
| VASP | r2scan+rvv10 (spin) | 500 | Y8Al4 | 26.676 | 8 | −191.36931 |  | 0.1044 |
| VASP | r2scan+rvv10 (spin) | 600 | Y8Al4 | 26.540 | 12 | −191.39162 | 0.021 | 0.0044 |
| VASP | r2scan+rvv10 (spin) | 600 | Y8Al4 | 26.539 | 12 | −191.39160 | 0.024 | 0.0054 |
| VASP | r2scan+rvv10 (spin) | 500 | Y8Al4 | 26.540 | 24 | −191.37496 |  | 0.0100 |
| VASP | r2scan+rvv10 | 500 | Y8Al4 | 26.540 | 24 | −191.37496 |  | 0.0094 |
| VASP | r2scan+rvv10 | 600 | Y8Al4 | 26.540 | 36 | −191.38291 | −0.038 | 0.0155 |
| VASP | r2scan+rvv10 (spin) | 500 | Y10Si6 | 24.782 | 6 | −265.82994 |  | 0.0429 |
| VASP | r2scan+rvv10 (spin) | 600 | Y10Si6 | 24.576 | 9 | −265.84704 | −0.012 | 0.0010 |
| VASP | r2scan+rvv10 (spin) | 500 | Y10Si6 | 24.576 | 12 | −265.81897 |  | 0.0164 |
| VASP | r2scan+rvv10 | 500 | Y10Si6 | 24.576 | 12 | −265.81509 |  | 0.0092 |
| VASP | r2scan+rvv10 | 600 | Y10Si6 | 24.576 | 20 | −265.82242 | −0.023 | 0.0150 |
| VASP | r2scan+rvv10 (spin) | 500 | Y24Al14Si2 | 26.184 | 4 | −611.04668 |  | 0.1441 |
| VASP | r2scan+rvv10 (spin) | 600 | Y24Al14Si2 | 25.982 | 4 | −611.10689 | −0.003 | 0.0249 |
| VASP | r2scan+rvv10 | 500 | Y24Al14Si2 | 25.982 | 6 | −611.05287 |  | 0.0760 |
| VASP | r2scan+rvv10 (spin) | 500 | Y24Al14Si2 | 25.982 | 6 | −611.13600 |  | 0.0771 |
| VASP | r2scan+rvv10 (spin) | 600 | Y24Al14Si2 | 25.982 | 12 | −611.15409 | −0.005 | 0.0740 |
| VASP | r2scan+rvv10 (spin) | 500 | Y12Al2Si4 | 26.205 | 6 | −299.51060 |  | 0.2077 |
| VASP | r2scan+rvv10 (spin) | 600 | Y12Al2Si4 | 25.857 | 8 | −299.55493 | 0.018 | 0.0052 |
| VASP | r2scan+rvv10 | 500 | Y12Al2Si4 | 25.857 | 18 | −299.51931 |  | 0.1084 |
| VASP | r2scan+rvv10 (spin) | 500 | Y12Al2Si4 | 25.857 | 18 | −299.53942 |  | 0.0504 |
| VASP | r2scan+rvv10 (spin) | 600 | Y12Al2Si4 | 25.857 | 25 | −299.54989 | 0.020 | 0.0558 |
